# Ordering by a cluster expansion and Monte Carlo: Sr3Y13Al4

DFT here is VASP in r²SCAN+rVV10.

## The cells

The lattice of Sr3Y13Al4 (F2), in its primitive cell (Å, degrees and fractional coordinates), with the shared sites' fillings Sr 0.188, Y 0.812
C2/m; a 3.724, b 6.625, c 26.061, α 92.7, β 90.0, γ 106.3
Al 0.233 0.466 0.869
Sr/Y 0.298 0.596 0.360
Al 0.767 0.534 0.131
Al 0.038 0.075 0.688
Sr/Y 0.426 0.851 0.077
Sr/Y 0.702 0.404 0.640
Sr/Y 0.574 0.149 0.923
Sr/Y 0.564 0.128 0.402
Sr/Y 0.084 0.168 0.166
Sr/Y 0.360 0.720 0.726
Sr/Y 0.916 0.832 0.834
Al 0.962 0.925 0.312
Sr/Y 0.363 0.725 0.220
Sr/Y 0.637 0.275 0.780
Sr/Y 0.138 0.275 0.523
Sr/Y 0.640 0.280 0.274
Sr/Y 0.159 0.319 0.040
Sr/Y 0.436 0.872 0.598
Sr/Y 0.841 0.681 0.960
Sr/Y 0.862 0.725 0.477

The last line of VASP's OSZICAR on the fine mesh, in eV for the primitive cell
F2-1, 20 atoms: 1 F= -.34890813E+03 E0= -.34885136E+03  d E =-.113531E+00
F2-3, 60 atoms: 1 F= -.10465731E+04 E0= -.10464093E+04  d E =-.327675E+00
F2-6, 60 atoms: 1 F= -.10462031E+04 E0= -.10460369E+04  d E =-.332372E+00
O4, 20 atoms: 1 F= -.34850785E+03 E0= -.34845348E+03  d E =-.108737E+00
O5, 20 atoms: 1 F= -.34850873E+03 E0= -.34845079E+03  d E =-.115882E+00
O6, 20 atoms: 1 F= -.34839984E+03 E0= -.34834364E+03  d E =-.112398E+00
O7, 20 atoms: 1 F= -.34839582E+03 E0= -.34833966E+03  d E =-.112311E+00
O8, 20 atoms: 1 F= -.34839777E+03 E0= -.34833747E+03  d E =-.120592E+00
O9, 20 atoms: 1 F= -.34834357E+03 E0= -.34828587E+03  d E =-.115399E+00
O10, 20 atoms: 1 F= -.34833527E+03 E0= -.34828333E+03  d E =-.103869E+00
O11, 20 atoms: 1 F= -.34832732E+03 E0= -.34826810E+03  d E =-.118439E+00
O12, 20 atoms: 1 F= -.34828998E+03 E0= -.34822672E+03  d E =-.126510E+00
O13, 20 atoms: 1 F= -.34822818E+03 E0= -.34816955E+03  d E =-.117259E+00
O14, 20 atoms: 1 F= -.34820251E+03 E0= -.34814262E+03  d E =-.119770E+00
O15, 20 atoms: 1 F= -.34816594E+03 E0= -.34810920E+03  d E =-.113491E+00
O16, 20 atoms: 1 F= -.34815020E+03 E0= -.34808807E+03  d E =-.124264E+00
O17, 20 atoms: 1 F= -.34814727E+03 E0= -.34808611E+03  d E =-.122306E+00
O18, 20 atoms: 1 F= -.34807124E+03 E0= -.34801433E+03  d E =-.113827E+00
O19, 20 atoms: 1 F= -.34801097E+03 E0= -.34795974E+03  d E =-.102461E+00
O20, 20 atoms: 1 F= -.34800093E+03 E0= -.34794860E+03  d E =-.104656E+00
O21, 20 atoms: 1 F= -.34799247E+03 E0= -.34793586E+03  d E =-.113232E+00
O22, 20 atoms: 1 F= -.34796684E+03 E0= -.34790577E+03  d E =-.122149E+00
O23, 40 atoms: 1 F= -.69513880E+03 E0= -.69502162E+03  d E =-.234356E+00

Orderings in DFT, in meV per atom from the lowest. Those without an earlier name are named O with their rank
| Ordering | Atoms | Space group | Volume (Å³/atom) | Gap in r²SCAN+rVV10 (eV) | DFT | Predicted with it left out |
| --- | --- | --- | --- | --- | --- | --- |
| F2-1 | 20 | Cm | 31.73 | 0.000 | 0.00 | −2.58 |
| F2-3 | 60 | P1 | 31.74 | 0.000 | 2.41 | 1.80 |
| F2-6 | 60 | P1 | 31.74 | 0.000 | 8.62 | 10.56 |
| O4 | 20 | Cm | 31.54 | 0.000 | 19.89 | 21.13 |
| O5 | 20 | P1 | 31.67 | 0.000 | 20.03 | 21.77 |
| O6 | 20 | P1 | 31.43 | 0.000 | 25.39 | 26.84 |
| O7 | 20 | Cm | 31.62 | 0.000 | 25.58 | 23.46 |
| O8 | 20 | P1 | 31.66 | 0.000 | 25.69 | 25.90 |
| O9 | 20 | P1 | 31.52 | 0.000 | 28.27 | 29.28 |
| O10 | 20 | Cm | 31.50 | 0.000 | 28.40 | 27.60 |
| O11 | 20 | Cm | 31.43 | 0.000 | 29.16 | 34.40 |
| O12 | 20 | Cm | 31.51 | 0.000 | 31.23 | 28.50 |
| O13 | 20 | Cm | 31.20 | 0.000 | 34.09 | 36.90 |
| O14 | 20 | Cm | 31.48 | 0.000 | 35.44 | 34.74 |
| O15 | 20 | Cm | 31.25 | 0.000 | 37.11 | 35.61 |
| O16 | 20 | Cm | 31.42 | 0.000 | 38.16 | 38.74 |
| O17 | 20 | Cm | 31.43 | 0.000 | 38.26 | 40.85 |
| O18 | 20 | P1 | 31.45 | 0.000 | 41.85 | 36.75 |
| O19 | 20 | Cm | 31.27 | 0.000 | 44.58 | 44.04 |
| O20 | 20 | Cm | 31.27 | 0.000 | 45.14 | 44.19 |
| O21 | 20 | Cm | 31.34 | 0.000 | 45.78 | 49.46 |
| O22 | 20 | P1 | 31.42 | 0.000 | 47.28 | 46.63 |
| O23 | 40 | P1 | 31.09 | 0.000 | 67.03 | 62.72 |

## The lowest new orderings as DFT relaxed them

O4: a 3.767, b 6.594, c 26.578, α 94.3, β 90.0, γ 106.6
Al 0.232 0.460 0.874
Sr 0.314 0.628 0.345
Al 0.774 0.548 0.118
Al 0.026 0.047 0.702
Y 0.435 0.871 0.071
Y 0.690 0.375 0.656
Y 0.570 0.137 0.921
Sr 0.577 0.154 0.403
Y 0.096 0.193 0.153
Y 0.350 0.694 0.736
Y 0.910 0.816 0.839
Al 0.987 0.972 0.291
Y 0.375 0.750 0.205
Y 0.629 0.254 0.788
Y 0.127 0.249 0.549
Y 0.651 0.302 0.253
Y 0.166 0.329 0.031
Y 0.423 0.842 0.614
Y 0.840 0.679 0.961
Sr 0.849 0.701 0.487
Energy 19.89 meV per atom.

O5: a 3.719, b 6.666, c 26.668, α 93.9, β 90.0, γ 106.2
Al 0.222 0.441 0.879
Y 0.334 0.669 0.344
Al 0.777 0.554 0.122
Al 0.016 0.028 0.710
Y 0.437 0.873 0.073
Y 0.672 0.338 0.662
Y 0.563 0.122 0.928
Sr 0.592 0.185 0.391
Y 0.099 0.198 0.158
Y 0.339 0.673 0.739
Y 0.901 0.797 0.842
Al 0.985 0.971 0.289
Y 0.380 0.759 0.207
Y 0.621 0.239 0.794
Sr 0.141 0.277 0.529
Y 0.666 0.333 0.262
Y 0.168 0.333 0.037
Sr 0.410 0.815 0.606
Y 0.832 0.662 0.964
Y 0.865 0.732 0.461
Energy 20.03 meV per atom.

O6: a 3.761, b 6.636, c 26.344, α 94.3, β 90.0, γ 106.4
Al 0.227 0.451 0.876
Sr 0.313 0.628 0.348
Al 0.777 0.554 0.122
Al 0.022 0.037 0.703
Y 0.438 0.875 0.073
Y 0.686 0.363 0.656
Y 0.567 0.131 0.925
Y 0.575 0.151 0.388
Y 0.099 0.199 0.157
Y 0.345 0.684 0.736
Y 0.906 0.807 0.840
Al 0.988 0.977 0.296
Y 0.379 0.758 0.209
Y 0.625 0.246 0.789
Sr 0.136 0.265 0.533
Y 0.654 0.308 0.258
Y 0.167 0.334 0.034
Y 0.417 0.827 0.615
Y 0.837 0.673 0.963
Sr 0.864 0.732 0.476
Energy 25.39 meV per atom.

O7: a 3.746, b 6.620, c 26.694, α 94.8, β 90.0, γ 106.4
Al 0.249 0.495 0.856
Y 0.299 0.597 0.360
Al 0.749 0.497 0.145
Al 0.037 0.071 0.685
Y 0.401 0.801 0.096
Y 0.705 0.406 0.644
Y 0.596 0.189 0.905
Y 0.569 0.135 0.400
Y 0.072 0.142 0.174
Y 0.366 0.730 0.722
Y 0.926 0.849 0.826
Al 0.962 0.922 0.314
Y 0.357 0.713 0.229
Y 0.643 0.282 0.771
Sr 0.152 0.301 0.525
Y 0.636 0.271 0.278
Sr 0.137 0.272 0.043
Y 0.430 0.858 0.598
Sr 0.860 0.719 0.958
Y 0.875 0.750 0.467
Energy 25.58 meV per atom.

O8: a 3.752, b 6.626, c 26.630, α 94.2, β 89.9, γ 106.4
Al 0.230 0.456 0.888
Y 0.310 0.627 0.342
Al 0.772 0.545 0.126
Al 0.025 0.041 0.689
Y 0.435 0.869 0.079
Y 0.696 0.382 0.651
Y 0.565 0.126 0.929
Y 0.581 0.165 0.385
Y 0.095 0.191 0.161
Y 0.360 0.713 0.731
Y 0.898 0.790 0.845
Al 0.976 0.957 0.299
Y 0.374 0.749 0.212
Sr 0.628 0.251 0.789
Sr 0.140 0.270 0.529
Y 0.652 0.307 0.264
Y 0.164 0.325 0.039
Y 0.420 0.831 0.605
Y 0.840 0.677 0.971
Sr 0.862 0.730 0.463
Energy 25.69 meV per atom.

O9: a 3.759, b 6.624, c 26.471, α 94.1, β 90.0, γ 106.5
Al 0.224 0.446 0.871
Y 0.315 0.632 0.346
Al 0.770 0.538 0.129
Al 0.020 0.035 0.699
Sr 0.443 0.882 0.073
Y 0.685 0.364 0.654
Y 0.567 0.132 0.924
Y 0.584 0.168 0.389
Y 0.102 0.202 0.167
Y 0.344 0.683 0.734
Y 0.906 0.809 0.837
Al 0.981 0.961 0.301
Y 0.379 0.755 0.214
Y 0.622 0.242 0.786
Sr 0.136 0.266 0.532
Y 0.657 0.313 0.268
Y 0.176 0.350 0.036
Y 0.417 0.828 0.612
Y 0.833 0.664 0.956
Sr 0.864 0.730 0.469
Energy 28.27 meV per atom.

O10: a 3.727, b 6.677, c 26.396, α 92.8, β 90.0, γ 106.2
Al 0.741 0.483 0.145
Y 0.725 0.449 0.633
Al 0.263 0.526 0.852
Al 0.945 0.889 0.311
Y 0.609 0.217 0.902
Y 0.293 0.586 0.366
Y 0.397 0.794 0.094
Y 0.453 0.905 0.596
Y 0.943 0.886 0.823
Y 0.625 0.249 0.280
Y 0.063 0.125 0.175
Al 0.062 0.124 0.682
Y 0.660 0.320 0.768
Y 0.344 0.688 0.228
Y 0.835 0.671 0.489
Y 0.385 0.770 0.720
Sr 0.868 0.736 0.956
Sr 0.553 0.106 0.410
Sr 0.137 0.274 0.042
Y 0.121 0.242 0.530
Energy 28.40 meV per atom.

O11: a 3.694, b 6.756, c 26.188, α 90.2, β 90.0, γ 105.9
Al 0.729 0.457 0.148
Y 0.747 0.494 0.625
Al 0.278 0.556 0.849
Al 0.896 0.791 0.323
Y 0.619 0.239 0.901
Y 0.256 0.511 0.389
Y 0.385 0.770 0.093
Y 0.487 0.975 0.595
Y 0.960 0.920 0.821
Sr 0.602 0.203 0.286
Y 0.042 0.084 0.170
Al 0.088 0.177 0.681
Y 0.681 0.362 0.765
Y 0.333 0.666 0.230
Y 0.860 0.720 0.496
Y 0.405 0.811 0.716
Sr 0.873 0.746 0.953
Y 0.511 0.022 0.411
Sr 0.132 0.264 0.040
Y 0.137 0.273 0.512
Energy 29.16 meV per atom.

O12: a 3.704, b 6.753, c 26.207, α 90.3, β 90.0, γ 105.9
Al 0.274 0.546 0.862
Y 0.256 0.507 0.376
Al 0.725 0.448 0.152
Al 0.089 0.179 0.668
Y 0.385 0.766 0.101
Y 0.751 0.503 0.617
Y 0.610 0.218 0.907
Y 0.518 0.032 0.406
Y 0.044 0.085 0.181
Y 0.415 0.831 0.710
Y 0.947 0.893 0.825
Al 0.916 0.828 0.320
Y 0.323 0.643 0.236
Sr 0.681 0.361 0.765
Y 0.142 0.283 0.506
Y 0.598 0.192 0.284
Sr 0.130 0.256 0.048
Y 0.485 0.971 0.585
Sr 0.868 0.735 0.962
Y 0.863 0.722 0.486
Energy 31.23 meV per atom.

O13: a 3.735, b 6.765, c 25.689, α 90.1, β 90.0, γ 106.0
Al 0.281 0.561 0.847
Y 0.253 0.501 0.376
Al 0.722 0.440 0.148
Al 0.084 0.168 0.679
Sr 0.399 0.794 0.090
Y 0.745 0.490 0.622
Sr 0.617 0.231 0.915
Y 0.513 0.023 0.408
Y 0.048 0.094 0.183
Y 0.401 0.802 0.713
Y 0.958 0.915 0.816
Al 0.913 0.822 0.320
Y 0.320 0.638 0.233
Y 0.677 0.354 0.764
Y 0.138 0.276 0.509
Y 0.597 0.189 0.286
Y 0.145 0.287 0.054
Y 0.484 0.967 0.590
Sr 0.868 0.732 0.956
Y 0.859 0.714 0.489
Energy 34.09 meV per atom.

O14: a 3.722, b 6.638, c 26.680, α 95.4, β 90.0, γ 106.3
Al 0.252 0.502 0.869
Y 0.310 0.619 0.349
Al 0.758 0.514 0.138
Al 0.034 0.064 0.701
Y 0.406 0.808 0.084
Y 0.681 0.358 0.646
Y 0.589 0.175 0.914
Y 0.583 0.166 0.395
Y 0.079 0.156 0.166
Y 0.354 0.705 0.730
Y 0.925 0.846 0.834
Al 0.976 0.950 0.307
Y 0.367 0.733 0.221
Y 0.643 0.283 0.784
Y 0.138 0.272 0.526
Y 0.646 0.291 0.270
Sr 0.142 0.281 0.037
Sr 0.418 0.834 0.601
Y 0.860 0.718 0.958
Sr 0.863 0.725 0.467
Energy 35.44 meV per atom.

O15: a 3.729, b 6.667, c 26.194, α 91.3, β 90.0, γ 106.3
Al 0.278 0.557 0.852
Y 0.247 0.489 0.382
Al 0.744 0.484 0.145
Al 0.088 0.175 0.682
Sr 0.395 0.787 0.074
Y 0.747 0.494 0.626
Y 0.612 0.225 0.902
Y 0.510 0.016 0.413
Sr 0.044 0.084 0.179
Y 0.404 0.809 0.717
Y 0.960 0.921 0.821
Al 0.908 0.810 0.326
Y 0.313 0.622 0.241
Y 0.682 0.364 0.767
Y 0.135 0.269 0.515
Y 0.595 0.184 0.295
Sr 0.144 0.286 0.029
Y 0.484 0.966 0.595
Y 0.874 0.747 0.941
Y 0.858 0.712 0.495
Energy 37.11 meV per atom.

O16: a 3.702, b 6.750, c 26.155, α 90.2, β 90.0, γ 105.9
Al 0.256 0.511 0.852
Y 0.257 0.510 0.377
Al 0.725 0.447 0.154
Al 0.090 0.179 0.676
Y 0.382 0.760 0.100
Y 0.750 0.500 0.619
Y 0.619 0.238 0.913
Y 0.518 0.033 0.407
Y 0.042 0.080 0.180
Y 0.401 0.803 0.706
Sr 0.958 0.916 0.821
Al 0.917 0.830 0.321
Y 0.324 0.645 0.237
Y 0.686 0.372 0.761
Y 0.143 0.286 0.506
Y 0.600 0.194 0.285
Sr 0.128 0.254 0.049
Y 0.489 0.978 0.588
Sr 0.870 0.736 0.959
Y 0.866 0.729 0.488
Energy 38.16 meV per atom.

O17: a 3.698, b 6.712, c 26.348, α 90.7, β 90.0, γ 106.0
Al 0.277 0.552 0.852
Y 0.246 0.489 0.394
Al 0.737 0.473 0.120
Al 0.085 0.167 0.685
Y 0.409 0.818 0.079
Y 0.744 0.485 0.629
Y 0.620 0.237 0.906
Y 0.506 0.009 0.416
Y 0.065 0.128 0.158
Y 0.402 0.802 0.720
Y 0.959 0.916 0.824
Al 0.886 0.771 0.331
Sr 0.331 0.659 0.220
Y 0.679 0.355 0.769
Y 0.131 0.260 0.517
Sr 0.591 0.181 0.288
Y 0.143 0.283 0.033
Y 0.482 0.961 0.600
Sr 0.875 0.748 0.954
Y 0.856 0.707 0.500
Energy 38.26 meV per atom.

O18: a 3.715, b 6.634, c 26.655, α 93.9, β 90.0, γ 106.2
Al 0.233 0.463 0.876
Y 0.311 0.624 0.358
Al 0.773 0.546 0.124
Al 0.028 0.050 0.707
Y 0.432 0.864 0.073
Y 0.683 0.358 0.658
Y 0.572 0.141 0.924
Y 0.572 0.144 0.392
Y 0.089 0.178 0.154
Y 0.349 0.694 0.736
Y 0.911 0.817 0.840
Al 0.957 0.915 0.303
Y 0.378 0.757 0.210
Y 0.632 0.260 0.791
Sr 0.151 0.293 0.522
Sr 0.652 0.306 0.266
Y 0.165 0.327 0.034
Sr 0.419 0.834 0.604
Y 0.840 0.680 0.963
Y 0.875 0.749 0.463
Energy 41.85 meV per atom.

O19: a 3.734, b 6.645, c 26.366, α 95.0, β 90.0, γ 106.3
Al 0.750 0.499 0.143
Y 0.705 0.409 0.646
Al 0.258 0.515 0.864
Al 0.965 0.930 0.312
Sr 0.585 0.170 0.915
Y 0.304 0.608 0.360
Y 0.395 0.790 0.086
Y 0.432 0.865 0.599
Y 0.922 0.845 0.825
Y 0.639 0.279 0.275
Y 0.068 0.135 0.170
Al 0.040 0.080 0.688
Y 0.646 0.292 0.777
Y 0.359 0.717 0.227
Y 0.881 0.763 0.468
Y 0.368 0.736 0.723
Y 0.849 0.697 0.958
Y 0.573 0.145 0.399
Sr 0.134 0.268 0.043
Sr 0.155 0.310 0.525
Energy 44.58 meV per atom.

## Every temperature

Canonical Monte Carlo (mchammer), cooling 16 boxes of 12×6×2 cells with 2304 shared sites, for about 107 kept sweeps at each temperature. Energies are from the lowest ordering in DFT, and ± is the standard error over the boxes. Vibrations are left out. The random limit has 67.38 meV per atom (its height over that ordering's fitted energy varies by ± 2.36 over refits), and an entropy of 0.3861 k per atom, from which the rest is integrated. Its error grows on cooling, and can take it below zero
| T (K) | Energy (meV/atom) | Heat capacity (k per shared site) | Entropy (k/atom) | Free energy (meV/atom) |
| --- | --- | --- | --- | --- |
| 40000 | 66.00 ± 0.03 | 0.000 ± 0.000 | 0.3859 | −1264.04 |
| 16000 | 64.80 ± 0.04 | 0.002 ± 0.000 | 0.3853 | −466.38 |
| 9000 | 62.83 ± 0.04 | 0.007 ± 0.000 | 0.3833 | −234.42 |
| 6000 | 60.04 ± 0.04 | 0.022 ± 0.001 | 0.3788 | −135.80 |
| 4000 | 53.87 ± 0.06 | 0.083 ± 0.006 | 0.3639 | −71.55 |
| 3000 | 43.38 ± 0.08 | 0.262 ± 0.011 | 0.3283 | −41.51 |
| 2909 | 41.66 ± 0.07 | 0.280 ± 0.006 | 0.3216 | −38.96 |
| 2792 | 39.15 ± 0.06 | 0.323 ± 0.009 | 0.3114 | −35.76 |
| 2676 | 36.32 ± 0.07 | 0.351 ± 0.009 | 0.2994 | −32.71 |
| 2560 | 33.35 ± 0.08 | 0.399 ± 0.011 | 0.2862 | −29.78 |
| 2400 | 28.54 ± 0.08 | 0.457 ± 0.012 | 0.2637 | −25.99 |
| 2327 | 26.14 ± 0.07 | 0.447 ± 0.010 | 0.2518 | −24.37 |
| 2210 | 22.56 ± 0.06 | 0.470 ± 0.020 | 0.2335 | −21.92 |
| 2094 | 18.78 ± 0.08 | 0.451 ± 0.011 | 0.2131 | −19.68 |
| 2000 | 15.75 ± 0.05 | 0.419 ± 0.012 | 0.1960 | −18.02 |
| 1861 | 11.41 ± 0.10 | 0.420 ± 0.016 | 0.1698 | −15.83 |
| 1700 | 7.09 ± 0.08 | 0.382 ± 0.019 | 0.1416 | −13.66 |
| 1450 | 1.54 ± 0.10 | 0.224 ± 0.015 | 0.1005 | −11.01 |
| 1200 | −2.48 ± 0.08 | 0.144 ± 0.021 | 0.0650 | −9.20 |
| 1050 | −4.21 ± 0.05 | 0.114 ± 0.010 | 0.0470 | −8.46 |
| 900 | −5.49 ± 0.07 | 0.082 ± 0.011 | 0.0317 | −7.95 |
| 780 | −6.16 ± 0.05 | 0.032 ± 0.005 | 0.0224 | −7.66 |
| 680 | −6.56 ± 0.04 | 0.032 ± 0.007 | 0.0160 | −7.50 |
| 600 | −6.74 ± 0.04 | 0.020 ± 0.003 | 0.0127 | −7.40 |
| 520 | −6.91 ± 0.04 | 0.008 ± 0.001 | 0.0092 | −7.32 |
| 450 | −7.02 ± 0.02 | 0.005 ± 0.001 | 0.0065 | −7.27 |
| 390 | −7.07 ± 0.02 | 0.001 ± 0.000 | 0.0051 | −7.24 |
| 340 | −7.08 ± 0.01 | 0.002 ± 0.001 | 0.0049 | −7.22 |
| 300 | −7.10 ± 0.01 | 0.001 ± 0.000 | 0.0040 | −7.21 |
| 260 | −7.12 ± 0.02 | 0.001 ± 0.000 | 0.0032 | −7.19 |
| 225 | −7.13 ± 0.02 | 0.001 ± 0.000 | 0.0027 | −7.19 |
| 195 | −7.14 ± 0.02 | 0.000 ± 0.000 | 0.0025 | −7.18 |
| 170 | −7.14 ± 0.02 | 0.000 ± 0.000 | 0.0023 | −7.17 |
| 145 | −7.14 ± 0.02 | 0.000 ± 0.000 | 0.0021 | −7.17 |
| 125 | −7.14 ± 0.02 | 0.000 ± 0.000 | 0.0020 | −7.17 |
| 105 | −7.14 ± 0.02 | 0.001 ± 0.001 | 0.0019 | −7.16 |
| 90 | −7.15 ± 0.02 | 0.000 ± 0.000 | 0.0017 | −7.16 |
| 75 | −7.15 ± 0.02 | 0.000 ± 0.000 | 0.0017 | −7.16 |
| 62 | −7.15 ± 0.02 | 0.000 ± 0.000 | 0.0017 | −7.16 |
| 50 | −7.15 ± 0.02 | 0.000 ± 0.000 | 0.0017 | −7.15 |
| 40 | −7.15 ± 0.02 | 0.000 ± 0.000 | 0.0017 | −7.15 |

Order of Sr/Y in those boxes. α is the Warren–Cowley parameter of a shell, with its number of neighbours: negative where unlike neighbours are commoner than by chance. The strongest wave's share of the occupations' variance, and the correlation beyond a quarter of the box along each axis (a root mean square), are near 0 without long-range order. Both leave out the order that comes from each element's preference for kinds of site, which the next table has, so they are also 0 in a crystal that is fully ordered in that way
| T (K) | α at 3.48 Å (2.5) | α at 3.72 Å (7.62) | α at 4.19 Å (0.25) | α at 4.48 Å (0.25) | α at 4.79 Å (0.25) | Strongest wave | Far along a | Far along b | Far along c |
| --- | --- | --- | --- | --- | --- | --- | --- | --- | --- |
| 40000 | 0.020 | −0.001 | −0.034 | −0.015 | −0.001 | 0.023 | 0.02 | 0.02 | 0.03 |
| 16000 | 0.041 | 0.000 | −0.034 | −0.028 | −0.013 | 0.024 | 0.02 | 0.02 | 0.02 |
| 9000 | 0.074 | 0.003 | −0.103 | −0.028 | −0.046 | 0.024 | 0.02 | 0.02 | 0.02 |
| 6000 | 0.119 | 0.008 | −0.143 | −0.046 | −0.089 | 0.024 | 0.02 | 0.02 | 0.02 |
| 4000 | 0.198 | 0.029 | −0.267 | −0.028 | −0.209 | 0.025 | 0.02 | 0.02 | 0.02 |
| 3000 | 0.305 | 0.090 | −0.370 | 0.087 | −0.478 | 0.029 | 0.02 | 0.03 | 0.02 |
| 2909 | 0.323 | 0.103 | −0.380 | 0.119 | −0.537 | 0.030 | 0.03 | 0.03 | 0.03 |
| 2792 | 0.344 | 0.123 | −0.393 | 0.163 | −0.610 | 0.031 | 0.03 | 0.03 | 0.03 |
| 2676 | 0.367 | 0.145 | −0.395 | 0.211 | −0.686 | 0.033 | 0.03 | 0.03 | 0.03 |
| 2560 | 0.389 | 0.171 | −0.378 | 0.267 | −0.768 | 0.035 | 0.03 | 0.03 | 0.03 |
| 2400 | 0.424 | 0.214 | −0.364 | 0.359 | −0.900 | 0.037 | 0.03 | 0.03 | 0.03 |
| 2327 | 0.441 | 0.237 | −0.345 | 0.411 | −0.970 | 0.039 | 0.03 | 0.03 | 0.03 |
| 2210 | 0.463 | 0.274 | −0.291 | 0.479 | −1.054 | 0.043 | 0.04 | 0.04 | 0.04 |
| 2094 | 0.483 | 0.314 | −0.230 | 0.555 | −1.143 | 0.049 | 0.04 | 0.04 | 0.05 |
| 2000 | 0.497 | 0.348 | −0.157 | 0.618 | −1.204 | 0.056 | 0.05 | 0.05 | 0.05 |
| 1861 | 0.516 | 0.399 | −0.053 | 0.700 | −1.292 | 0.064 | 0.06 | 0.07 | 0.06 |
| 1700 | 0.529 | 0.452 | 0.090 | 0.782 | −1.359 | 0.069 | 0.06 | 0.09 | 0.07 |
| 1450 | 0.537 | 0.525 | 0.334 | 0.881 | −1.424 | 0.078 | 0.05 | 0.15 | 0.08 |
| 1200 | 0.539 | 0.574 | 0.522 | 0.953 | −1.490 | 0.084 | 0.06 | 0.18 | 0.08 |
| 1050 | 0.534 | 0.597 | 0.631 | 0.975 | −1.505 | 0.092 | 0.07 | 0.20 | 0.09 |
| 900 | 0.530 | 0.612 | 0.710 | 0.992 | −1.524 | 0.095 | 0.07 | 0.22 | 0.10 |
| 780 | 0.526 | 0.622 | 0.769 | 0.996 | −1.522 | 0.100 | 0.07 | 0.24 | 0.10 |
| 680 | 0.524 | 0.626 | 0.799 | 0.999 | −1.532 | 0.101 | 0.07 | 0.24 | 0.10 |
| 600 | 0.523 | 0.629 | 0.811 | 0.999 | −1.531 | 0.102 | 0.07 | 0.25 | 0.10 |
| 520 | 0.523 | 0.631 | 0.822 | 1.000 | −1.533 | 0.103 | 0.08 | 0.25 | 0.10 |
| 450 | 0.523 | 0.632 | 0.832 | 1.000 | −1.537 | 0.103 | 0.08 | 0.25 | 0.10 |
| 390 | 0.522 | 0.633 | 0.836 | 1.000 | −1.535 | 0.103 | 0.08 | 0.25 | 0.10 |
| 340 | 0.523 | 0.633 | 0.834 | 1.000 | −1.537 | 0.103 | 0.08 | 0.25 | 0.10 |
| 300 | 0.522 | 0.633 | 0.836 | 1.000 | −1.535 | 0.103 | 0.08 | 0.25 | 0.10 |
| 260 | 0.522 | 0.634 | 0.833 | 1.000 | −1.533 | 0.103 | 0.08 | 0.25 | 0.10 |
| 225 | 0.522 | 0.634 | 0.830 | 1.000 | −1.535 | 0.103 | 0.08 | 0.26 | 0.10 |
| 195 | 0.522 | 0.634 | 0.828 | 1.000 | −1.535 | 0.103 | 0.08 | 0.26 | 0.10 |
| 170 | 0.522 | 0.634 | 0.826 | 1.000 | −1.535 | 0.103 | 0.08 | 0.26 | 0.10 |
| 145 | 0.522 | 0.634 | 0.824 | 1.000 | −1.535 | 0.103 | 0.08 | 0.26 | 0.10 |
| 125 | 0.522 | 0.634 | 0.823 | 1.000 | −1.535 | 0.103 | 0.08 | 0.26 | 0.10 |
| 105 | 0.522 | 0.634 | 0.823 | 1.000 | −1.535 | 0.103 | 0.08 | 0.26 | 0.10 |
| 90 | 0.522 | 0.634 | 0.822 | 1.000 | −1.535 | 0.103 | 0.08 | 0.26 | 0.10 |
| 75 | 0.522 | 0.634 | 0.822 | 1.000 | −1.535 | 0.103 | 0.08 | 0.26 | 0.10 |
| 62 | 0.522 | 0.634 | 0.822 | 1.000 | −1.535 | 0.103 | 0.08 | 0.26 | 0.10 |
| 50 | 0.522 | 0.634 | 0.822 | 1.000 | −1.535 | 0.103 | 0.08 | 0.26 | 0.10 |
| 40 | 0.522 | 0.634 | 0.822 | 1.000 | −1.535 | 0.103 | 0.08 | 0.26 | 0.10 |

The three sizes side by side, as 4×4×1 / 12×4×1 / 12×6×2 cells, with about 2667 / 515 / 107 kept sweeps at each temperature. A larger box whose energy stays above a smaller one's may have fallen out of equilibrium, and its entropy is then too high
| T (K) | Energy (meV/atom) | Heat capacity (k per shared site) | Strongest wave of Sr/Y |
| --- | --- | --- | --- |
| 40000 | 66.27 / 66.14 / 66.00 | 0.00 / 0.00 / 0.00 | 0.17 / 0.06 / 0.02 |
| 16000 | 64.95 / 64.82 / 64.80 | 0.00 / 0.00 / 0.00 | 0.17 / 0.06 / 0.02 |
| 9000 | 63.12 / 62.96 / 62.83 | 0.01 / 0.01 / 0.01 | 0.17 / 0.06 / 0.02 |
| 6000 | 60.37 / 60.11 / 60.04 | 0.02 / 0.02 / 0.02 | 0.17 / 0.06 / 0.02 |
| 4000 | 54.52 / 54.15 / 53.87 | 0.08 / 0.09 / 0.08 | 0.17 / 0.07 / 0.02 |
| 3000 | 44.39 / 43.58 / 43.38 | 0.26 / 0.26 / 0.26 | 0.17 / 0.07 / 0.03 |
| 2909 | 42.92 / 41.96 / 41.66 | 0.28 / 0.28 / 0.28 | 0.17 / 0.07 / 0.03 |
| 2792 | 40.31 / 39.54 / 39.15 | 0.32 / 0.33 / 0.32 | 0.17 / 0.07 / 0.03 |
| 2676 | 37.56 / 36.74 / 36.32 | 0.37 / 0.36 / 0.35 | 0.16 / 0.08 / 0.03 |
| 2560 | 34.53 / 33.66 / 33.35 | 0.41 / 0.41 / 0.40 | 0.16 / 0.08 / 0.03 |
| 2400 | 29.52 / 28.90 / 28.54 | 0.44 / 0.43 / 0.46 | 0.16 / 0.08 / 0.04 |
| 2327 | 27.28 / 26.67 / 26.14 | 0.46 / 0.45 / 0.45 | 0.16 / 0.08 / 0.04 |
| 2210 | 23.60 / 22.97 / 22.56 | 0.48 / 0.45 / 0.47 | 0.15 / 0.08 / 0.04 |
| 2094 | 19.80 / 19.32 / 18.78 | 0.44 / 0.44 / 0.45 | 0.14 / 0.08 / 0.05 |
| 2000 | 17.18 / 16.54 / 15.75 | 0.43 / 0.42 / 0.42 | 0.13 / 0.08 / 0.06 |
| 1861 | 13.13 / 12.67 / 11.41 | 0.38 / 0.40 / 0.42 | 0.12 / 0.08 / 0.06 |
| 1700 | 9.16 / 8.58 / 7.09 | 0.32 / 0.34 / 0.38 | 0.11 / 0.07 / 0.07 |
| 1450 | 4.50 / 3.50 / 1.54 | 0.22 / 0.23 / 0.22 | 0.10 / 0.08 / 0.08 |
| 1200 | 1.51 / −0.09 / −2.48 | 0.14 / 0.16 / 0.14 | 0.10 / 0.08 / 0.08 |
| 1050 | 0.24 / −1.74 / −4.21 | 0.10 / 0.13 / 0.11 | 0.11 / 0.09 / 0.09 |
| 900 | −0.81 / −2.97 / −5.49 | 0.09 / 0.10 / 0.08 | 0.12 / 0.10 / 0.10 |
| 780 | −1.66 / −3.72 / −6.16 | 0.10 / 0.08 / 0.03 | 0.14 / 0.10 / 0.10 |
| 680 | −2.25 / −4.19 / −6.56 | 0.08 / 0.06 / 0.03 | 0.16 / 0.11 / 0.10 |
| 600 | −2.60 / −4.52 / −6.74 | 0.08 / 0.04 / 0.02 | 0.17 / 0.11 / 0.10 |
| 520 | −3.45 / −4.83 / −6.91 | 0.04 / 0.03 / 0.01 | 0.20 / 0.12 / 0.10 |
| 450 | −3.44 / −4.96 / −7.02 | 0.02 / 0.02 / 0.00 | 0.20 / 0.12 / 0.10 |
| 390 | −3.42 / −5.02 / −7.07 | 0.01 / 0.01 / 0.00 | 0.19 / 0.12 / 0.10 |
| 340 | −3.46 / −5.06 / −7.08 | 0.00 / 0.02 / 0.00 | 0.19 / 0.12 / 0.10 |
| 300 | −3.48 / −5.12 / −7.10 | 0.00 / 0.00 / 0.00 | 0.20 / 0.12 / 0.10 |
| 260 | −3.47 / −5.13 / −7.12 | 0.00 / 0.00 / 0.00 | 0.19 / 0.13 / 0.10 |
| 225 | −3.48 / −5.13 / −7.13 | 0.00 / 0.00 / 0.00 | 0.19 / 0.12 / 0.10 |
| 195 | −3.48 / −5.13 / −7.14 | 0.00 / 0.00 / 0.00 | 0.19 / 0.13 / 0.10 |
| 170 | −3.49 / −5.13 / −7.14 | 0.00 / 0.00 / 0.00 | 0.20 / 0.13 / 0.10 |
| 145 | −3.49 / −5.13 / −7.14 | 0.00 / 0.00 / 0.00 | 0.20 / 0.13 / 0.10 |
| 125 | −3.49 / −5.13 / −7.14 | 0.00 / 0.00 / 0.00 | 0.20 / 0.13 / 0.10 |
| 105 | −3.49 / −5.13 / −7.14 | 0.00 / 0.00 / 0.00 | 0.20 / 0.13 / 0.10 |
| 90 | −3.49 / −5.13 / −7.15 | 0.00 / 0.00 / 0.00 | 0.20 / 0.13 / 0.10 |
| 75 | −3.49 / −5.13 / −7.15 | 0.00 / 0.00 / 0.00 | 0.20 / 0.13 / 0.10 |
| 62 | −3.49 / −5.13 / −7.15 | 0.00 / 0.00 / 0.00 | 0.20 / 0.13 / 0.10 |
| 50 | −3.49 / −5.13 / −7.15 | 0.00 / 0.00 / 0.00 | 0.20 / 0.13 / 0.10 |
| 40 | −3.49 / −5.13 / −7.15 | 0.00 / 0.00 / 0.00 | 0.20 / 0.13 / 0.10 |
